# Phonons of S2 in DFT: Dy5Al2N3F12

Calculated with VASP (r²SCAN+rVV10) and phonopy.

## The displacements

| Run | Atom | Displacement (Å) | Energy above the undisplaced cell (meV) | Restoring force over displacement (eV/Å²) | Electronic steps |
| --- | --- | --- | --- | --- | --- |
| 1 | N 1 | 0.0109 −0.0168 −0.0000 | 5.46 | 28.002 | 11 |
| 2 | N 1 | 0.0123 0.0158 −0.0000 | 3.74 | 19.312 | 11 |
| 3 | N 1 | 0.0003 0.0051 0.0193 | 3.61 | 16.304 | 11 |
| 4 | N 3 | 0.0109 −0.0168 −0.0000 | 5.52 | 28.771 | 11 |
| 5 | N 3 | 0.0123 0.0158 −0.0000 | 3.83 | 19.845 | 11 |
| 6 | N 3 | 0.0003 0.0051 0.0193 | 2.62 | 15.252 | 11 |
| 7 | N 5 | 0.0109 −0.0168 −0.0000 | 3.76 | 17.380 | 11 |
| 8 | N 5 | 0.0123 0.0158 −0.0000 | 3.80 | 20.911 | 13 |
| 9 | N 5 | 0.0003 0.0051 0.0193 | 2.54 | 16.195 | 12 |
| 10 | N 7 | 0.0109 −0.0168 −0.0000 | 3.84 | 17.564 | 11 |
| 11 | N 7 | 0.0123 0.0158 −0.0000 | 3.40 | 19.570 | 11 |
| 12 | N 7 | 0.0003 0.0051 0.0193 | 3.53 | 15.217 | 11 |
| 13 | N 9 | 0.0109 −0.0168 −0.0000 | 2.77 | 15.173 | 11 |
| 14 | N 9 | 0.0123 0.0158 −0.0000 | 3.73 | 16.602 | 11 |
| 15 | N 9 | 0.0003 0.0051 0.0193 | 4.08 | 19.878 | 11 |
| 16 | N 11 | 0.0109 −0.0168 −0.0000 | 2.62 | 14.320 | 13 |
| 17 | N 11 | 0.0123 0.0158 −0.0000 | 3.46 | 15.944 | 11 |
| 18 | N 11 | 0.0003 0.0051 0.0193 | 3.60 | 17.086 | 11 |
| 19 | F 13 | 0.0109 −0.0168 −0.0000 | 1.83 | 8.481 | 11 |
| 20 | F 13 | 0.0123 0.0158 −0.0000 | 0.79 | 3.352 | 11 |
| 21 | F 13 | 0.0003 0.0051 0.0193 | 1.20 | 6.094 | 11 |
| 22 | F 15 | 0.0109 −0.0168 −0.0000 | 1.21 | 6.166 | 11 |
| 23 | F 15 | 0.0123 0.0158 −0.0000 | 0.96 | 4.461 | 11 |
| 24 | F 15 | 0.0003 0.0051 0.0193 | 1.06 | 5.212 | 13 |
| 25 | F 17 | 0.0109 −0.0168 −0.0000 | 1.14 | 7.252 | 11 |
| 26 | F 17 | 0.0123 0.0158 −0.0000 | 1.78 | 8.661 | 11 |
| 27 | F 17 | 0.0003 0.0051 0.0193 | 1.37 | 6.136 | 11 |
| 28 | F 19 | 0.0109 −0.0168 −0.0000 | 1.28 | 7.023 | 11 |
| 29 | F 19 | 0.0123 0.0158 −0.0000 | 0.80 | 4.284 | 13 |
| 30 | F 19 | 0.0003 0.0051 0.0193 | 1.58 | 8.306 | 11 |
| 31 | F 21 | 0.0109 −0.0168 −0.0000 | 1.67 | 8.044 | 13 |
| 32 | F 21 | 0.0123 0.0158 −0.0000 | 1.06 | 5.459 | 13 |
| 33 | F 21 | 0.0003 0.0051 0.0193 | 1.35 | 6.921 | 13 |
| 34 | F 23 | 0.0109 −0.0168 −0.0000 | 0.57 | 2.918 | 11 |
| 35 | F 23 | 0.0123 0.0158 −0.0000 | 1.53 | 7.390 | 13 |
| 36 | F 23 | 0.0003 0.0051 0.0193 | 1.13 | 6.636 | 11 |
| 37 | F 25 | 0.0109 −0.0168 −0.0000 | 1.04 | 4.301 | 11 |
| 38 | F 25 | 0.0123 0.0158 −0.0000 | 1.16 | 7.205 | 13 |
| 39 | F 25 | 0.0003 0.0051 0.0193 | 1.90 | 10.033 | 11 |
| 40 | F 27 | 0.0109 −0.0168 −0.0000 | 1.81 | 8.056 | 11 |
| 41 | F 27 | 0.0123 0.0158 −0.0000 | 0.93 | 3.964 | 11 |
| 42 | F 27 | 0.0003 0.0051 0.0193 | 1.84 | 8.357 | 11 |
| 43 | F 29 | 0.0109 −0.0168 −0.0000 | 1.65 | 8.118 | 11 |
| 44 | F 29 | 0.0123 0.0158 −0.0000 | 0.80 | 4.798 | 13 |
| 45 | F 29 | 0.0003 0.0051 0.0193 | 1.58 | 10.100 | 13 |
| 46 | F 31 | 0.0109 −0.0168 −0.0000 | 1.52 | 7.471 | 11 |
| 47 | F 31 | 0.0123 0.0158 −0.0000 | 0.75 | 4.486 | 11 |
| 48 | F 31 | 0.0003 0.0051 0.0193 | 1.24 | 4.812 | 11 |
| 49 | F 33 | 0.0109 −0.0168 −0.0000 | 1.61 | 7.134 | 11 |
| 50 | F 33 | 0.0123 0.0158 −0.0000 | 1.73 | 9.718 | 11 |
| 51 | F 33 | 0.0003 0.0051 0.0193 | 1.17 | 6.080 | 11 |
| 52 | F 35 | 0.0109 −0.0168 −0.0000 | 0.67 | 3.282 | 11 |
| 53 | F 35 | 0.0123 0.0158 −0.0000 | 1.48 | 6.956 | 13 |
| 54 | F 35 | 0.0003 0.0051 0.0193 | 1.60 | 7.562 | 11 |
| 55 | F 37 | 0.0109 −0.0168 −0.0000 | 1.44 | 8.281 | 11 |
| 56 | F 37 | 0.0123 0.0158 −0.0000 | 2.25 | 10.256 | 11 |
| 57 | F 37 | 0.0003 0.0051 0.0193 | 2.66 | 10.912 | 11 |
| 58 | F 39 | 0.0109 −0.0168 −0.0000 | 1.32 | 6.790 | 11 |
| 59 | F 39 | 0.0123 0.0158 −0.0000 | 2.10 | 10.210 | 13 |
| 60 | F 39 | 0.0003 0.0051 0.0193 | 1.17 | 7.723 | 11 |
| 61 | F 41 | 0.0109 −0.0168 −0.0000 | 2.54 | 11.486 | 11 |
| 62 | F 41 | 0.0123 0.0158 −0.0000 | 2.11 | 10.640 | 13 |
| 63 | F 41 | 0.0003 0.0051 0.0193 | 1.26 | 6.666 | 11 |
| 64 | F 43 | 0.0109 −0.0168 −0.0000 | 1.76 | 8.757 | 11 |
| 65 | F 43 | 0.0123 0.0158 −0.0000 | 1.07 | 5.992 | 11 |
| 66 | F 43 | 0.0003 0.0051 0.0193 | 1.82 | 8.819 | 11 |
| 67 | F 45 | 0.0109 −0.0168 −0.0000 | 1.55 | 9.235 | 11 |
| 68 | F 45 | 0.0123 0.0158 −0.0000 | 1.82 | 8.406 | 13 |
| 69 | F 45 | 0.0003 0.0051 0.0193 | 0.86 | 4.727 | 11 |
| 70 | F 47 | 0.0109 −0.0168 −0.0000 | 1.59 | 7.969 | 11 |
| 71 | F 47 | 0.0123 0.0158 −0.0000 | 1.56 | 8.001 | 11 |
| 72 | F 47 | 0.0003 0.0051 0.0193 | 1.08 | 5.522 | 11 |
| 73 | F 49 | 0.0109 −0.0168 −0.0000 | 1.01 | 5.514 | 11 |
| 74 | F 49 | 0.0123 0.0158 −0.0000 | 1.84 | 9.165 | 11 |
| 75 | F 49 | 0.0003 0.0051 0.0193 | 1.82 | 8.716 | 11 |
| 76 | F 51 | 0.0109 −0.0168 −0.0000 | 1.03 | 5.307 | 11 |
| 77 | F 51 | 0.0123 0.0158 −0.0000 | 2.04 | 9.782 | 13 |
| 78 | F 51 | 0.0003 0.0051 0.0193 | 1.44 | 7.528 | 13 |
| 79 | F 53 | 0.0109 −0.0168 −0.0000 | 1.17 | 6.210 | 11 |
| 80 | F 53 | 0.0123 0.0158 −0.0000 | 1.84 | 7.993 | 11 |
| 81 | F 53 | 0.0003 0.0051 0.0193 | 2.04 | 8.268 | 11 |
| 82 | F 55 | 0.0109 −0.0168 −0.0000 | 0.97 | 5.391 | 11 |
| 83 | F 55 | 0.0123 0.0158 −0.0000 | 1.94 | 8.716 | 13 |
| 84 | F 55 | 0.0003 0.0051 0.0193 | 0.61 | 4.933 | 11 |
| 85 | F 57 | 0.0109 −0.0168 −0.0000 | 1.87 | 9.155 | 11 |
| 86 | F 57 | 0.0123 0.0158 −0.0000 | 1.30 | 5.888 | 11 |
| 87 | F 57 | 0.0003 0.0051 0.0193 | 0.66 | 4.227 | 11 |
| 88 | F 59 | 0.0109 −0.0168 −0.0000 | 2.03 | 10.150 | 11 |
| 89 | F 59 | 0.0123 0.0158 −0.0000 | 1.38 | 6.137 | 11 |
| 90 | F 59 | 0.0003 0.0051 0.0193 | 1.27 | 5.020 | 11 |
| 91 | Al 61 | 0.0109 −0.0168 −0.0000 | 5.27 | 26.671 | 11 |
| 92 | Al 61 | 0.0123 0.0158 −0.0000 | 3.81 | 18.894 | 11 |
| 93 | Al 61 | 0.0003 0.0051 0.0193 | 5.16 | 24.604 | 13 |
| 94 | Al 63 | 0.0109 −0.0168 −0.0000 | 5.28 | 26.677 | 11 |
| 95 | Al 63 | 0.0123 0.0158 −0.0000 | 3.61 | 17.917 | 11 |
| 96 | Al 63 | 0.0003 0.0051 0.0193 | 3.83 | 19.872 | 11 |
| 97 | Al 65 | 0.0109 −0.0168 −0.0000 | 5.15 | 25.273 | 13 |
| 98 | Al 65 | 0.0123 0.0158 −0.0000 | 4.26 | 21.161 | 11 |
| 99 | Al 65 | 0.0003 0.0051 0.0193 | 3.65 | 16.966 | 13 |
| 100 | Al 67 | 0.0109 −0.0168 −0.0000 | 5.43 | 25.681 | 11 |
| 101 | Al 67 | 0.0123 0.0158 −0.0000 | 4.22 | 21.694 | 11 |
| 102 | Al 67 | 0.0003 0.0051 0.0193 | 4.86 | 24.406 | 11 |
| 103 | Dy 69 | 0.0109 −0.0168 −0.0000 | 2.49 | 12.527 | 11 |
| 104 | Dy 69 | 0.0123 0.0158 −0.0000 | 2.99 | 14.931 | 11 |
| 105 | Dy 69 | 0.0003 0.0051 0.0193 | 3.40 | 16.952 | 11 |
| 106 | Dy 71 | 0.0109 −0.0168 −0.0000 | 2.43 | 11.422 | 11 |
| 107 | Dy 71 | 0.0123 0.0158 −0.0000 | 2.64 | 12.892 | 13 |
| 108 | Dy 71 | 0.0003 0.0051 0.0193 | 3.57 | 18.255 | 13 |
| 109 | Dy 73 | 0.0109 −0.0168 −0.0000 | 3.10 | 15.634 | 11 |
| 110 | Dy 73 | 0.0123 0.0158 −0.0000 | 3.52 | 18.167 | 13 |
| 111 | Dy 73 | 0.0003 0.0051 0.0193 | 3.72 | 19.531 | 13 |
| 112 | Dy 75 | 0.0109 −0.0168 −0.0000 | 3.53 | 18.285 | 11 |
| 113 | Dy 75 | 0.0123 0.0158 −0.0000 | 3.76 | 16.476 | 11 |
| 114 | Dy 75 | 0.0003 0.0051 0.0193 | 3.43 | 15.224 | 11 |
| 115 | Dy 77 | 0.0109 −0.0168 −0.0000 | 3.11 | 15.414 | 11 |
| 116 | Dy 77 | 0.0123 0.0158 −0.0000 | 2.57 | 13.613 | 11 |
| 117 | Dy 77 | 0.0003 0.0051 0.0193 | 3.20 | 15.473 | 11 |
| 118 | Dy 79 | 0.0109 −0.0168 −0.0000 | 3.41 | 15.784 | 11 |
| 119 | Dy 79 | 0.0123 0.0158 −0.0000 | 3.73 | 19.412 | 11 |
| 120 | Dy 79 | 0.0003 0.0051 0.0193 | 3.62 | 18.580 | 11 |
| 121 | Dy 81 | 0.0109 −0.0168 −0.0000 | 2.84 | 14.213 | 11 |
| 122 | Dy 81 | 0.0123 0.0158 −0.0000 | 4.04 | 18.706 | 11 |
| 123 | Dy 81 | 0.0003 0.0051 0.0193 | 3.25 | 16.465 | 11 |
| 124 | Dy 83 | 0.0109 −0.0168 −0.0000 | 3.14 | 15.222 | 13 |
| 125 | Dy 83 | 0.0123 0.0158 −0.0000 | 3.97 | 19.403 | 13 |
| 126 | Dy 83 | 0.0003 0.0051 0.0193 | 3.33 | 17.016 | 11 |
| 127 | Dy 85 | 0.0109 −0.0168 −0.0000 | 3.08 | 15.598 | 11 |
| 128 | Dy 85 | 0.0123 0.0158 −0.0000 | 2.73 | 15.298 | 11 |
| 129 | Dy 85 | 0.0003 0.0051 0.0193 | 3.05 | 15.176 | 11 |
| 130 | Dy 87 | 0.0109 −0.0168 −0.0000 | 3.15 | 16.193 | 11 |
| 131 | Dy 87 | 0.0123 0.0158 −0.0000 | 2.78 | 14.774 | 13 |
| 132 | Dy 87 | 0.0003 0.0051 0.0193 | 2.13 | 11.842 | 11 |
| 133 | N 1 | −0.0109 0.0168 0.0000 | 5.79 | 28.295 | 11 |
| 134 | N 1 | −0.0123 −0.0158 0.0000 | 3.98 | 19.262 | 11 |
| 135 | N 1 | −0.0003 −0.0051 −0.0193 | 2.96 | 16.534 | 13 |
| 136 | N 3 | −0.0109 0.0168 0.0000 | 5.98 | 28.778 | 11 |
| 137 | N 3 | −0.0123 −0.0158 0.0000 | 4.08 | 19.706 | 13 |
| 138 | N 3 | −0.0003 −0.0051 −0.0193 | 3.47 | 15.178 | 13 |
| 139 | N 5 | −0.0109 0.0168 0.0000 | 3.28 | 17.837 | 13 |
| 140 | N 5 | −0.0123 −0.0158 0.0000 | 4.44 | 20.290 | 11 |
| 141 | N 5 | −0.0003 −0.0051 −0.0193 | 3.96 | 16.321 | 11 |
| 142 | N 7 | −0.0109 0.0168 0.0000 | 3.27 | 17.988 | 13 |
| 143 | N 7 | −0.0123 −0.0158 0.0000 | 4.29 | 18.914 | 11 |
| 144 | N 7 | −0.0003 −0.0051 −0.0193 | 2.53 | 15.045 | 13 |
| 145 | N 9 | −0.0109 0.0168 0.0000 | 3.20 | 14.715 | 11 |
| 146 | N 9 | −0.0123 −0.0158 0.0000 | 2.90 | 16.533 | 13 |
| 147 | N 9 | −0.0003 −0.0051 −0.0193 | 4.01 | 20.582 | 13 |
| 148 | N 11 | −0.0109 0.0168 0.0000 | 3.04 | 13.932 | 11 |
| 149 | N 11 | −0.0123 −0.0158 0.0000 | 2.91 | 15.904 | 13 |
| 150 | N 11 | −0.0003 −0.0051 −0.0193 | 3.23 | 17.033 | 13 |
| 151 | F 13 | −0.0109 0.0168 0.0000 | 1.52 | 8.289 | 11 |
| 152 | F 13 | −0.0123 −0.0158 0.0000 | 0.57 | 3.472 | 11 |
| 153 | F 13 | −0.0003 −0.0051 −0.0193 | 1.23 | 6.027 | 13 |
| 154 | F 15 | −0.0109 0.0168 0.0000 | 1.34 | 6.531 | 11 |
| 155 | F 15 | −0.0123 −0.0158 0.0000 | 0.80 | 4.304 | 11 |
| 156 | F 15 | −0.0003 −0.0051 −0.0193 | 1.00 | 5.025 | 11 |
| 157 | F 17 | −0.0109 0.0168 0.0000 | 1.79 | 7.403 | 11 |
| 158 | F 17 | −0.0123 −0.0158 0.0000 | 1.59 | 8.207 | 11 |
| 159 | F 17 | −0.0003 −0.0051 −0.0193 | 1.06 | 6.021 | 11 |
| 160 | F 19 | −0.0109 0.0168 0.0000 | 1.57 | 7.224 | 11 |
| 161 | F 19 | −0.0123 −0.0158 0.0000 | 0.93 | 4.319 | 11 |
| 162 | F 19 | −0.0003 −0.0051 −0.0193 | 1.67 | 7.859 | 11 |
| 163 | F 21 | −0.0109 0.0168 0.0000 | 1.46 | 7.613 | 11 |
| 164 | F 21 | −0.0123 −0.0158 0.0000 | 1.15 | 5.510 | 11 |
| 165 | F 21 | −0.0003 −0.0051 −0.0193 | 1.46 | 7.078 | 13 |
| 166 | F 23 | −0.0109 0.0168 0.0000 | 0.58 | 2.881 | 11 |
| 167 | F 23 | −0.0123 −0.0158 0.0000 | 1.47 | 7.610 | 11 |
| 168 | F 23 | −0.0003 −0.0051 −0.0193 | 1.49 | 6.462 | 11 |
| 169 | F 25 | −0.0109 0.0168 0.0000 | 0.66 | 4.213 | 11 |
| 170 | F 25 | −0.0123 −0.0158 0.0000 | 1.80 | 7.601 | 11 |
| 171 | F 25 | −0.0003 −0.0051 −0.0193 | 2.22 | 10.665 | 13 |
| 172 | F 27 | −0.0109 0.0168 0.0000 | 1.36 | 7.813 | 11 |
| 173 | F 27 | −0.0123 −0.0158 0.0000 | 0.66 | 3.979 | 11 |
| 174 | F 27 | −0.0003 −0.0051 −0.0193 | 1.55 | 8.568 | 11 |
| 175 | F 29 | −0.0109 0.0168 0.0000 | 1.66 | 8.424 | 11 |
| 176 | F 29 | −0.0123 −0.0158 0.0000 | 1.13 | 4.812 | 13 |
| 177 | F 29 | −0.0003 −0.0051 −0.0193 | 2.26 | 9.133 | 11 |
| 178 | F 31 | −0.0109 0.0168 0.0000 | 1.51 | 7.665 | 11 |
| 179 | F 31 | −0.0123 −0.0158 0.0000 | 1.05 | 4.523 | 11 |
| 180 | F 31 | −0.0003 −0.0051 −0.0193 | 0.74 | 5.098 | 13 |
| 181 | F 33 | −0.0109 0.0168 0.0000 | 1.31 | 7.403 | 11 |
| 182 | F 33 | −0.0123 −0.0158 0.0000 | 2.25 | 10.079 | 13 |
| 183 | F 33 | −0.0003 −0.0051 −0.0193 | 1.27 | 6.083 | 11 |
| 184 | F 35 | −0.0109 0.0168 0.0000 | 0.64 | 3.279 | 11 |
| 185 | F 35 | −0.0123 −0.0158 0.0000 | 1.33 | 7.082 | 11 |
| 186 | F 35 | −0.0003 −0.0051 −0.0193 | 1.43 | 7.589 | 11 |
| 187 | F 37 | −0.0109 0.0168 0.0000 | 1.86 | 8.187 | 13 |
| 188 | F 37 | −0.0123 −0.0158 0.0000 | 1.89 | 10.362 | 11 |
| 189 | F 37 | −0.0003 −0.0051 −0.0193 | 1.65 | 10.567 | 13 |
| 190 | F 39 | −0.0109 0.0168 0.0000 | 1.38 | 6.688 | 13 |
| 191 | F 39 | −0.0123 −0.0158 0.0000 | 2.02 | 10.312 | 11 |
| 192 | F 39 | −0.0003 −0.0051 −0.0193 | 1.93 | 7.769 | 11 |
| 193 | F 41 | −0.0109 0.0168 0.0000 | 1.90 | 10.721 | 11 |
| 194 | F 41 | −0.0123 −0.0158 0.0000 | 2.03 | 10.047 | 11 |
| 195 | F 41 | −0.0003 −0.0051 −0.0193 | 1.40 | 6.644 | 11 |
| 196 | F 43 | −0.0109 0.0168 0.0000 | 1.67 | 8.293 | 11 |
| 197 | F 43 | −0.0123 −0.0158 0.0000 | 1.35 | 6.042 | 13 |
| 198 | F 43 | −0.0003 −0.0051 −0.0193 | 1.68 | 8.637 | 11 |
| 199 | F 45 | −0.0109 0.0168 0.0000 | 2.21 | 9.552 | 11 |
| 200 | F 45 | −0.0123 −0.0158 0.0000 | 1.64 | 8.758 | 13 |
| 201 | F 45 | −0.0003 −0.0051 −0.0193 | 1.00 | 4.600 | 11 |
| 202 | F 47 | −0.0109 0.0168 0.0000 | 1.53 | 7.540 | 11 |
| 203 | F 47 | −0.0123 −0.0158 0.0000 | 1.56 | 7.520 | 11 |
| 204 | F 47 | −0.0003 −0.0051 −0.0193 | 1.11 | 5.413 | 11 |
| 205 | F 49 | −0.0109 0.0168 0.0000 | 1.23 | 5.684 | 11 |
| 206 | F 49 | −0.0123 −0.0158 0.0000 | 1.81 | 9.002 | 11 |
| 207 | F 49 | −0.0003 −0.0051 −0.0193 | 1.73 | 8.965 | 13 |
| 208 | F 51 | −0.0109 0.0168 0.0000 | 1.13 | 5.451 | 13 |
| 209 | F 51 | −0.0123 −0.0158 0.0000 | 1.84 | 9.528 | 11 |
| 210 | F 51 | −0.0003 −0.0051 −0.0193 | 1.59 | 7.560 | 11 |
| 211 | F 53 | −0.0109 0.0168 0.0000 | 1.27 | 6.028 | 11 |
| 212 | F 53 | −0.0123 −0.0158 0.0000 | 1.44 | 8.440 | 11 |
| 213 | F 53 | −0.0003 −0.0051 −0.0193 | 1.37 | 8.822 | 11 |
| 214 | F 55 | −0.0109 0.0168 0.0000 | 1.16 | 5.245 | 11 |
| 215 | F 55 | −0.0123 −0.0158 0.0000 | 1.64 | 9.140 | 11 |
| 216 | F 55 | −0.0003 −0.0051 −0.0193 | 1.33 | 4.788 | 13 |
| 217 | F 57 | −0.0109 0.0168 0.0000 | 1.90 | 9.613 | 11 |
| 218 | F 57 | −0.0123 −0.0158 0.0000 | 1.04 | 5.834 | 11 |
| 219 | F 57 | −0.0003 −0.0051 −0.0193 | 1.05 | 4.298 | 11 |
| 220 | F 59 | −0.0109 0.0168 0.0000 | 2.15 | 10.755 | 11 |
| 221 | F 59 | −0.0123 −0.0158 0.0000 | 1.08 | 6.154 | 11 |
| 222 | F 59 | −0.0003 −0.0051 −0.0193 | 0.72 | 4.956 | 11 |
| 223 | Al 61 | −0.0109 0.0168 0.0000 | 5.31 | 26.204 | 13 |
| 224 | Al 61 | −0.0123 −0.0158 0.0000 | 3.63 | 18.309 | 11 |
| 225 | Al 61 | −0.0003 −0.0051 −0.0193 | 4.56 | 24.004 | 11 |
| 226 | Al 63 | −0.0109 0.0168 0.0000 | 5.33 | 26.399 | 11 |
| 227 | Al 63 | −0.0123 −0.0158 0.0000 | 3.43 | 17.320 | 11 |
| 228 | Al 63 | −0.0003 −0.0051 −0.0193 | 4.11 | 19.823 | 11 |
| 229 | Al 65 | −0.0109 0.0168 0.0000 | 4.96 | 25.288 | 11 |
| 230 | Al 65 | −0.0123 −0.0158 0.0000 | 4.33 | 21.821 | 13 |
| 231 | Al 65 | −0.0003 −0.0051 −0.0193 | 3.34 | 18.016 | 11 |
| 232 | Al 67 | −0.0109 0.0168 0.0000 | 4.88 | 25.903 | 11 |
| 233 | Al 67 | −0.0123 −0.0158 0.0000 | 4.59 | 22.394 | 11 |
| 234 | Al 67 | −0.0003 −0.0051 −0.0193 | 4.86 | 24.244 | 13 |
| 235 | Dy 69 | −0.0109 0.0168 0.0000 | 2.51 | 12.459 | 11 |
| 236 | Dy 69 | −0.0123 −0.0158 0.0000 | 3.00 | 14.995 | 13 |
| 237 | Dy 69 | −0.0003 −0.0051 −0.0193 | 3.29 | 16.492 | 11 |
| 238 | Dy 71 | −0.0109 0.0168 0.0000 | 2.14 | 11.455 | 11 |
| 239 | Dy 71 | −0.0123 −0.0158 0.0000 | 2.54 | 12.975 | 13 |
| 240 | Dy 71 | −0.0003 −0.0051 −0.0193 | 3.69 | 18.084 | 11 |
| 241 | Dy 73 | −0.0109 0.0168 0.0000 | 3.16 | 15.580 | 11 |
| 242 | Dy 73 | −0.0123 −0.0158 0.0000 | 3.72 | 17.922 | 13 |
| 243 | Dy 73 | −0.0003 −0.0051 −0.0193 | 4.15 | 19.697 | 11 |
| 244 | Dy 75 | −0.0109 0.0168 0.0000 | 3.84 | 18.554 | 11 |
| 245 | Dy 75 | −0.0123 −0.0158 0.0000 | 2.80 | 16.252 | 11 |
| 246 | Dy 75 | −0.0003 −0.0051 −0.0193 | 2.66 | 15.134 | 13 |
| 247 | Dy 77 | −0.0109 0.0168 0.0000 | 3.10 | 15.514 | 13 |
| 248 | Dy 77 | −0.0123 −0.0158 0.0000 | 3.00 | 14.141 | 13 |
| 249 | Dy 77 | −0.0003 −0.0051 −0.0193 | 3.06 | 15.783 | 11 |
| 250 | Dy 79 | −0.0109 0.0168 0.0000 | 2.96 | 16.020 | 11 |
| 251 | Dy 79 | −0.0123 −0.0158 0.0000 | 4.08 | 19.586 | 11 |
| 252 | Dy 79 | −0.0003 −0.0051 −0.0193 | 3.86 | 18.780 | 11 |
| 253 | Dy 81 | −0.0109 0.0168 0.0000 | 2.79 | 13.874 | 11 |
| 254 | Dy 81 | −0.0123 −0.0158 0.0000 | 3.44 | 18.624 | 11 |
| 255 | Dy 81 | −0.0003 −0.0051 −0.0193 | 3.32 | 16.379 | 11 |
| 256 | Dy 83 | −0.0109 0.0168 0.0000 | 2.87 | 14.798 | 11 |
| 257 | Dy 83 | −0.0123 −0.0158 0.0000 | 3.79 | 19.350 | 11 |
| 258 | Dy 83 | −0.0003 −0.0051 −0.0193 | 3.45 | 16.957 | 11 |
| 259 | Dy 85 | −0.0109 0.0168 0.0000 | 3.19 | 15.719 | 11 |
| 260 | Dy 85 | −0.0123 −0.0158 0.0000 | 3.45 | 15.500 | 13 |
| 261 | Dy 85 | −0.0003 −0.0051 −0.0193 | 2.97 | 14.951 | 11 |
| 262 | Dy 87 | −0.0109 0.0168 0.0000 | 3.36 | 16.322 | 11 |
| 263 | Dy 87 | −0.0123 −0.0158 0.0000 | 3.17 | 14.909 | 11 |
| 264 | Dy 87 | −0.0003 −0.0051 −0.0193 | 2.66 | 12.122 | 11 |

## The run that the report quotes

```
DAV:   5    -0.125216560832E+04    0.23847E-02   -0.12728E-02  1112   0.418E-01    0.356E-01
DAV:   6    -0.125216583148E+04   -0.22316E-03   -0.42518E-03  1152   0.231E-01    0.189E-01
DAV:   7    -0.125216572796E+04    0.10352E-03   -0.40441E-04  1072   0.762E-02    0.955E-02
DAV:   8    -0.125216565512E+04    0.72842E-04   -0.23243E-04  1120   0.680E-02    0.389E-02
DAV:   9    -0.125216564296E+04    0.12157E-04   -0.12582E-04  1144   0.403E-02    0.230E-02
DAV:  10    -0.125216564549E+04   -0.25346E-05   -0.40759E-05  1064   0.224E-02    0.137E-02
DAV:  11    -0.125216564811E+04   -0.26164E-05   -0.46087E-06   632   0.110E-02
   1 F= -.12521656E+04 E0= -.12521656E+04  d E =-.454688E-20
```

```
  FREE ENERGIE OF THE ION-ELECTRON SYSTEM (eV)
  ---------------------------------------------------
  free  energy   TOTEN  =     -1252.16564811 eV

  energy  without entropy=    -1252.16564811  energy(sigma->0) =    -1252.16564811
 POSITION                                       TOTAL-FORCE (eV/Angst)
 -----------------------------------------------------------------------------------
      6.04585      7.51069     11.88871         0.011593      0.002313     -0.019973
      5.53659     -0.26413     11.88778         0.012433      0.003143     -0.015790
      2.97085      3.96712      1.68697        -0.183080      0.554475     -0.009048
      8.51975      3.98078      1.68442         0.018640     -0.001629      0.023293
      1.84394      1.49002      0.18020        -0.007415      0.007734      0.019301
      7.40373      1.48691      0.17764         0.009610      0.015682      0.032368
      4.61108      1.49649      0.02063         0.020421      0.003828     -0.043152
      4.10183     -6.27833      0.01970         0.004201      0.024540     -0.033240
      5.53159     -1.84922      0.78058         0.015879     -0.037961      0.009748
      6.04085      5.92560      0.78150        -0.010917     -0.020413      0.000879
      8.55993      1.66812     12.72011        -0.007573     -0.022878      0.014667
      3.00014      1.67123     12.72267         0.001684     -0.018786     -0.002430
      2.79411      1.67512      5.31572        -0.012191      0.001422      0.004062
      8.35389      1.67201      5.31316        -0.009684     -0.000177      0.003003
      6.30379     -0.48590      5.96074        -0.001180     -0.004513      0.001086
      6.81305      7.28892      5.96167        -0.002431     -0.003584      0.000925
      4.26835      3.68245      7.35762         0.008682     -0.011222     -0.005042
      9.82814      3.67934      7.35507         0.008814     -0.011085     -0.005133
      6.99776     -3.25676      6.34464         0.006750     -0.001522      0.005782
      7.50701      4.51806      6.34557         0.007708     -0.002169      0.006239
      8.95687      0.65139      9.37089        -0.002724      0.003461      0.000105
      3.39708      0.65450      9.37345        -0.001784      0.002422     -0.000239
      6.40574     -0.01216      9.02273        -0.002257      0.001773      0.008712
      6.91500      7.76266      9.02365        -0.002299      0.001383      0.007519
     10.01858      0.94195      7.07040         0.003711      0.013781     -0.000598
      4.45879      0.94506      7.07296         0.003753      0.013644      0.000140
      5.65277     -2.40184      8.27278        -0.013216      0.002200     -0.011603
      6.16203      5.37299      8.27370        -0.012489      0.001799     -0.011544
      6.06301     -2.67488     11.01421         0.005266      0.005932      0.016620
      6.57227      5.09995     11.01513         0.008982      0.004474      0.017488
      3.59320      1.67544      2.76629         0.019492     -0.044201      0.016772
      9.15299      1.67232      2.76373         0.006718      0.004230     -0.015513
      5.28466     -4.92952      5.25225        -0.000762      0.011483      0.002611
      5.79392      2.84531      5.25318         0.003137      0.012291      0.002065
      3.84864      4.39051      4.46890        -0.007247      0.005858     -0.000622
      3.33938     -3.38432      4.46798        -0.003325      0.001092     -0.002925
      5.19935      7.21634      3.26178        -0.001063     -0.007369     -0.016832
      4.69010     -0.55848      3.26086         0.003025     -0.016433     -0.020343
      2.21198      2.96168     10.27771        -0.000744     -0.001817      0.016121
      7.77177      2.95857     10.27515         0.000237     -0.002558      0.018757
      1.66274      2.29997      7.80927        -0.009360      0.009619      0.000743
      7.22253      2.29686      7.80671        -0.009084      0.009591      0.000981
      5.91822     -2.66968      4.08284         0.008675      0.004434     -0.008027
      6.42747      5.10515      4.08377         0.002849      0.004489     -0.004475
      3.54120      6.17927      8.11581         0.007683     -0.012479      0.005830
      3.03194     -1.59555      8.11489         0.008095     -0.013238      0.006413
      9.20640     -0.95846      5.65552         0.001231      0.002275      0.001225
      3.64662     -0.95535      5.65808         0.001894      0.001022      0.001860
      1.02542      1.12049      3.49067         0.001513     -0.004789      0.001389
      6.58521      1.11737      3.48811         0.006395     -0.007196     -0.000764
      4.10790      4.58708     10.05312        -0.001167     -0.005611      0.001020
      9.66769      4.58397     10.05056        -0.001439     -0.006194      0.002822
      7.91893     -1.10712      1.95835        -0.006956     -0.055178     -0.017641
      2.35914     -1.10401      1.96091        -0.006314     -0.010491     -0.017576
      5.90370     10.18206     11.51106        -0.005871     -0.008031      0.020473
      5.39444      2.40724     11.51014        -0.001540     -0.010309      0.021853
      3.26325      6.68602     11.12869        -0.005992      0.000455      0.008144
      8.82304      6.68291     11.12613        -0.004557     -0.002407      0.008875
      5.27475     -4.53376      2.43929        -0.000579      0.003659     -0.014723
      5.78401      3.24106      2.44021         0.012413     -0.001108     -0.003971
      5.30690      8.97541     12.72648         0.006708     -0.010477     -0.009839
      4.79764      1.20059     12.72556        -0.006750     -0.006409     -0.019747
      7.31039     -2.36507      0.76105         0.080826     -0.172025      0.084262
      1.75060     -2.36196      0.76361        -0.001114     -0.002844      0.007273
      5.79142     -1.90966     12.69068         0.001098     -0.004486     -0.009621
      6.30068      5.86516     12.69161        -0.014561      0.000065     -0.007869
      3.27562      2.32284      0.97213         0.046005     -0.198616     -0.077646
      8.83540      2.31973      0.96957        -0.006713      0.013270     -0.004472
      5.92844      0.34980      1.44134        -0.014938      0.022350     -0.005847
      0.36865      0.35291      1.44390         0.008908      0.004614     -0.005043
      3.35626      3.93333     12.14191        -0.008548      0.012349      0.011696
      8.91605      3.93022     12.13935        -0.006849      0.011437      0.004000
     10.39575      0.87315      4.90379         0.008657      0.002425      0.010433
      4.83596      0.87626      4.90635         0.000678      0.007700      0.001424
      7.93310      0.35610      7.26656        -0.012231     -0.016070     -0.014207
      2.37332      0.35921      7.26912        -0.012097     -0.015058     -0.014889
      5.40144      4.99007      6.08939         0.009081      0.003294     -0.006364
      4.89219     -2.78476      6.08846         0.008396      0.003919     -0.003449
      2.51042      4.17404      8.48467        -0.002255      0.009692      0.002447
      8.07021      4.17093      8.48211        -0.003426      0.011093      0.000420
      7.32000      0.89405     10.99417        -0.016910     -0.014149      0.000532
      1.76021      0.89716     10.99673        -0.014815     -0.009640      0.006454
      4.74740      5.17384      2.46598         0.010122     -0.032954      0.000557
      4.23815     -2.60098      2.46506        -0.022804     -0.000599      0.006880
      5.15178      6.62265      9.95624         0.014927      0.007899      0.001258
      4.64253     -1.15217      9.95532         0.014277      0.008451     -0.001231
      2.03887      3.20023      3.71362         0.035421     -0.027799      0.006923
      7.59865      3.19712      3.71106         0.002666      0.003412      0.006977
 -----------------------------------------------------------------------------------
    total drift:                                0.009689     -0.007614      0.004490
```

## Frequencies at the wave vectors that the supercell holds, in THz

(0.500, 0.500, 0.000): 1.15 1.39 1.57 1.72 1.95 2.02 2.07 2.22 2.39 2.49 2.55 2.62 2.77 2.89 2.94 3.03 3.09 3.33 3.41 3.55 3.59 3.78 3.86 3.98 4.06 4.11 4.31 4.36 4.54 4.58 4.63 4.71 4.77 4.85 4.95 5.07 5.13 5.16 5.32 5.35 5.46 5.66 5.72 5.79 5.91 6.07 6.16 6.27 6.50 6.70 6.90 6.98 7.14 7.18 7.36 7.50 7.56 7.62 7.77 7.89 7.97 8.05 8.09 8.18 8.27 8.43 8.55 8.78 8.93 9.11 9.15 9.25 9.31 9.40 9.42 9.53 9.64 9.66 9.85 9.99 10.06 10.20 10.30 10.36 10.47 10.52 10.57 10.72 10.84 10.85 11.00 11.14 11.18 11.37 11.51 11.65 11.87 12.11 12.14 12.16 12.30 12.36 12.65 12.79 12.80 13.48 13.52 13.89 14.31 14.40 14.61 14.73 14.77 14.98 15.27 15.36 15.95 16.09 16.45 16.69 17.61 17.83 19.26 19.51 20.55 20.86 23.35 23.57 25.22 25.55 26.08 26.25
